# A pull to the peak of the stress for F1-1: NaInAgHgO2

Its self-consistent runs, the preliminary ones and those for corrections included. Energies and band edges depend on the cutoff and k-points, and different programs and functionals share no zero
| Program | Functional | Cutoff (eV) | Cell | Å³/atom | k-points | Energy (eV) | Pressure (GPa) | Largest force (eV/Å) |
| --- | --- | --- | --- | --- | --- | --- | --- | --- |
| Our DFT code | r2scan+rvv10 | 500 | Na6Ag6Hg6In6O12 | 15.512 | 33 | −177979.95756 | 0.002 | 0.0063 |
| Our DFT code | r2scan+rvv10 | 500 | Na6Ag6Hg6In6O12 | 15.512 | 48 | −177979.96113 | 0.005 | 0.0529 |
| Our DFT code | r2scan+rvv10 | 500 | Na6Ag6Hg6In6O12 | 15.580 | 48 | −177979.94387 | −0.402 | 0.0007 |
| Our DFT code | r2scan+rvv10 | 500 | Na6Ag6Hg6In6O12 | 15.736 | 48 | −177979.92019 | −1.207 | 0.0018 |
| Our DFT code | r2scan+rvv10 | 500 | Na6Ag6Hg6In6O12 | 15.736 | 48 | −177979.92515 | −0.893 | 0.0013 |
| Our DFT code | r2scan+rvv10 | 500 | Na6Ag6Hg6In6O12 | 15.579 | 48 | −177979.92810 | −0.302 | 0.0017 |
| Our DFT code | r2scan+rvv10 | 500 | Na6Ag6Hg6In6O12 | 15.554 | 48 | −177979.94614 | −0.359 | 0.0010 |
| Our DFT code | r2scan+rvv10 | 500 | Na6Ag6Hg6In6O12 | 15.559 | 48 | −177979.94616 | −0.375 | 0.0014 |
| Our DFT code | r2scan+rvv10 | 500 | Na6Ag6Hg6In6O12 | 15.687 | 48 | −177979.64786 | −1.286 | 0.0009 |
| Our DFT code | r2scan+rvv10 | 500 | Na6Ag6Hg6In6O12 | 15.762 | 48 | −177979.66893 | −1.426 | 0.0015 |
| Our DFT code | r2scan+rvv10 | 500 | Na6Ag6Hg6In6O12 | 15.763 | 48 | −177979.66900 | −1.414 | 0.0007 |
| Our DFT code | r2scan+rvv10 | 500 | Na6Ag6Hg6In6O12 | 16.014 | 48 | −177978.87616 | −2.490 | 0.0023 |
| Our DFT code | r2scan+rvv10 | 500 | Na6Ag6Hg6In6O12 | 16.243 | 48 | −177977.77130 | −3.183 | 0.0076 |
| Our DFT code | r2scan+rvv10 | 500 | Na6Ag6Hg6In6O12 | 16.212 | 48 | −177977.77249 | −3.104 | 0.0044 |
| Our DFT code | r2scan+rvv10 | 500 | Na6Ag6Hg6In6O12 | 16.386 | 48 | −177976.47317 | −3.480 | 0.0056 |
| Our DFT code | r2scan+rvv10 | 500 | Na6Ag6Hg6In6O12 | 16.409 | 48 | −177976.47370 | −3.568 | 0.0025 |
| Our DFT code | r2scan+rvv10 | 500 | Na6Ag6Hg6In6O12 | 16.585 | 48 | −177975.09048 | −3.766 | 0.0031 |
| Our DFT code | r2scan+rvv10 | 500 | Na6Ag6Hg6In6O12 | 16.581 | 48 | −177975.10260 | −3.826 | 0.0070 |
| Our DFT code | r2scan+rvv10 | 500 | Na6Ag6Hg6In6O12 | 16.531 | 48 | −177975.10561 | −3.758 | 0.0053 |
| Our DFT code | r2scan+rvv10 | 500 | Na6Ag6Hg6In6O12 | 16.547 | 48 | −177975.10647 | −3.776 | 0.0055 |
| Our DFT code | r2scan+rvv10 | 500 | Na6Ag6Hg6In6O12 | 16.659 | 48 | −177973.63909 | −3.737 | 0.0081 |
| Our DFT code | r2scan+rvv10 | 500 | Na6Ag6Hg6In6O12 | 16.789 | 48 | −177973.65303 | −4.021 | 0.0058 |
| Our DFT code | r2scan+rvv10 | 500 | Na6Ag6Hg6In6O12 | 17.013 | 48 | −177972.16907 | −4.098 | 0.0111 |
| Our DFT code | r2scan+rvv10 | 500 | Na6Ag6Hg6In6O12 | 17.220 | 48 | −177970.68089 | −4.072 | 0.0028 |
| Our DFT code | r2scan+rvv10 | 500 | Na6Ag6Hg6In6O12 | 17.264 | 48 | −177970.68327 | −4.147 | 0.0034 |
| Our DFT code | r2scan+rvv10 | 500 | Na6Ag6Hg6In6O12 | 17.499 | 48 | −177970.81724 | −4.193 | 0.0019 |
| Our DFT code | r2scan+rvv10 | 500 | Na6Ag6Hg6In6O12 | 17.140 | 48 | −177971.30694 | −3.282 | 0.0051 |
| Our DFT code | r2scan+rvv10 | 500 | Na6Ag6Hg6In6O12 | 16.577 | 48 | −177971.74334 | −2.020 | 0.0084 |
| Our DFT code | r2scan+rvv10 | 500 | Na6Ag6Hg6In6O12 | 15.837 | 48 | −177972.04378 | 0.094 | 0.0048 |
| Our DFT code | r2scan+rvv10 | 500 | Na6Ag6Hg6In6O12 | 15.658 | 48 | −177972.03648 | 1.022 | 0.0071 |
| Our DFT code | r2scan+rvv10 | 500 | Na6Ag6Hg6In6O12 | 15.822 | 48 | −177972.05960 | 0.228 | 0.0040 |
| Our DFT code | r2scan+rvv10 | 500 | Na6Ag6Hg6In6O12 | 15.826 | 48 | −177972.05969 | 0.211 | 0.0077 |
| Our DFT code | r2scan+rvv10 | 500 | Na6Ag6Hg6In6O12 | 15.827 | 48 | −177972.05969 | 0.213 | 0.0119 |
| Our DFT code | r2scan+rvv10 | 500 | Na6Ag6Hg6In6O12 | 15.829 | 48 | −177972.05970 | 0.202 | 0.0089 |
